# More states and competing phases in DFT: Y2Ti3Pb3H30

DFT here is VASP in r²SCAN+rVV10.

YTiH7, as DFT relaxed it:
P1; a 5.983, b 6.267, c 6.271, α 60.1, β 88.2, γ 89.0
Y 0.401 0.170 0.929
Y 0.622 0.836 0.624
Y 0.639 0.502 0.295
Ti 0.127 0.150 0.439
Ti 0.133 0.652 0.406
Ti 0.123 0.670 0.910
H 0.596 0.168 0.640
H 0.439 0.785 0.333
H 0.831 0.567 0.936
H 0.296 0.366 0.509
H 0.604 0.857 0.966
H 0.589 0.477 0.658
H 0.433 0.166 0.313
H 0.119 0.996 0.236
H 0.839 0.724 0.419
H 0.787 0.234 0.942
H 0.257 0.981 0.760
H 0.785 0.095 0.998
H 0.837 0.162 0.350
H 0.111 0.476 0.757
H 0.949 0.940 0.706
H 0.965 0.369 0.501
H 0.966 0.732 0.133
H 0.125 0.338 0.108
H 0.412 0.551 0.925
H 0.286 0.688 0.138
H 0.223 0.814 0.580
Y has 11 to 13 H at 2.13–2.49 Å; Ti has 9 H at 1.80–1.97 Å; H–H contacts of 0.76 Å; Ti–Ti contacts of 2.99 Å.

The relaxation of YTiH7 on the coarser k-mesh, printed by the script:
step   energy/eV  volume/Å³  force/(eV/Å)  pressure/GPa  cycles
   1  -188.85609    200.628        0.1577         1.097      12
   2  -188.88109     203.94        0.0505        -0.092      12
   3  -188.88145    203.676        0.0261        -0.006      11

VASP's OSZICAR for YTiH7, on the final 6×6×6 k-mesh:
       N       E                     dE             d eps       ncg     rms          rms(c)
DAV:   1    -0.189777091704E+03   -0.18978E+03   -0.44884E+00 29776   0.207E+01    0.668E+00
DAV:   2    -0.190980734574E+03   -0.12036E+01   -0.10168E+01 29176   0.319E+01    0.958E+00
DAV:   3    -0.188853188972E+03    0.21275E+01   -0.29547E+00 30160   0.192E+01    0.194E+00
DAV:   4    -0.188905672799E+03   -0.52484E-01   -0.28881E-01 31064   0.284E+00    0.127E+00
DAV:   5    -0.188888837063E+03    0.16836E-01   -0.38481E-02 32128   0.191E+00    0.813E-01
DAV:   6    -0.188882451272E+03    0.63858E-02   -0.49193E-02 31704   0.235E+00    0.396E-01
DAV:   7    -0.188881607472E+03    0.84380E-03   -0.93489E-03 28768   0.586E-01    0.254E-01
DAV:   8    -0.188881076781E+03    0.53069E-03   -0.23903E-03 30880   0.567E-01    0.115E-01
DAV:   9    -0.188881244895E+03   -0.16811E-03   -0.57083E-04 29128   0.138E-01    0.625E-02
DAV:  10    -0.188881180655E+03    0.64241E-04   -0.14377E-04 26728   0.148E-01    0.907E-03
DAV:  11    -0.188881183991E+03   -0.33366E-05   -0.28820E-05 20624   0.344E-02
   1 F= -.18888118E+03 E0= -.18886774E+03  d E =-.268784E-01

Y2Ti3H18, as DFT relaxed it:
Cm; a 6.816, b 15.051, c 4.666, α 90.0, β 132.3, γ 90.0
Y 4b 0.695 0.668 0.749
Ti 4b 0.763 0.881 0.826
Ti 2a 0.672 0.000 0.261
H 4b 0.506 0.802 0.577
H 4b 0.922 0.934 0.279
H 4b 0.012 0.582 0.846
H 4b 0.613 0.636 0.174
H 2a 0.655 0.000 0.644
H 4b 0.835 0.791 0.141
H 4b 0.930 0.930 0.692
H 4b 0.031 0.598 0.302
H 4b 0.842 0.790 0.673
H 2a 0.325 0.000 0.926
Y has 12 H at 2.20–2.63 Å; Ti has 9 or 10 H at 1.75–1.93 Å; Ti–Ti contacts of 2.89 Å.

The relaxation of Y2Ti3H18 on the coarser k-mesh, printed by the script:
step   energy/eV  volume/Å³  force/(eV/Å)  pressure/GPa  cycles
   1  -156.12172    174.517        0.1058         0.987      14
   2  -156.12809    178.016        0.0993        -0.276      11
   3  -156.13248    178.015        0.0356        -0.512      11
   4  -156.13583    177.076        0.0213         0.079      10

VASP's OSZICAR for Y2Ti3H18, on the final 5×5×3 k-mesh:
       N       E                     dE             d eps       ncg     rms          rms(c)
DAV:   1    -0.158836605661E+03   -0.15884E+03   -0.91400E+00  8288   0.387E+01    0.882E+00
DAV:   2    -0.157131200207E+03    0.17054E+01   -0.54708E+00  8376   0.390E+01    0.690E+00
DAV:   3    -0.156145627628E+03    0.98557E+00   -0.29362E+00  7920   0.219E+01    0.181E+00
DAV:   4    -0.156125589458E+03    0.20038E-01   -0.33817E-01  8944   0.531E+00    0.820E-01
DAV:   5    -0.156128069411E+03   -0.24800E-02   -0.61245E-02  8304   0.180E+00    0.655E-01
DAV:   6    -0.156120405564E+03    0.76638E-02   -0.21583E-02  8736   0.224E+00    0.302E-01
DAV:   7    -0.156122438951E+03   -0.20334E-02   -0.72434E-03  8544   0.562E-01    0.351E-01
DAV:   8    -0.156120218435E+03    0.22205E-02   -0.53084E-03  8024   0.109E+00    0.765E-02
DAV:   9    -0.156120428521E+03   -0.21009E-03   -0.15647E-03  8336   0.263E-01    0.926E-02
DAV:  10    -0.156120315168E+03    0.11335E-03   -0.15907E-04  7888   0.168E-01    0.371E-02
DAV:  11    -0.156120308904E+03    0.62640E-05   -0.15517E-04  7952   0.117E-01    0.171E-02
DAV:  12    -0.156120301076E+03    0.78280E-05   -0.17148E-05  5952   0.675E-02    0.501E-03
DAV:  13    -0.156120301345E+03   -0.26919E-06   -0.41238E-06  3536   0.224E-02
   1 F= -.15612030E+03 E0= -.15612030E+03  d E =-.347584E-13

Y2TiH10, as DFT relaxed it:
P1; a 5.120, b 6.128, c 7.469, α 87.8, β 88.1, γ 88.5
Y 0.784 0.160 0.074
Y 0.810 0.362 0.566
Y 0.202 0.857 0.443
Y 0.237 0.646 0.931
Ti 0.305 0.167 0.763
Ti 0.691 0.657 0.215
H 0.372 0.874 0.718
H 0.562 0.650 0.447
H 0.003 0.150 0.338
H 0.022 0.340 0.841
H 0.645 0.119 0.801
H 0.987 0.670 0.670
H 0.354 0.234 0.998
H 0.109 0.996 0.917
H 0.950 0.602 0.371
H 0.587 0.937 0.281
H 0.967 0.837 0.168
H 0.480 0.429 0.763
H 0.343 0.670 0.210
H 0.037 0.067 0.639
H 0.629 0.815 0.007
H 0.578 0.495 0.050
H 0.216 0.357 0.590
H 0.945 0.496 0.104
H 0.481 0.123 0.552
H 0.647 0.375 0.294
Y has 10 or 11 H at 2.09–2.52 Å; Ti has 9 H at 1.74–1.86 Å.

The relaxation of Y2TiH10 on the coarser k-mesh, printed by the script:
step  energy/eV  volume/Å³  force/(eV/Å)  pressure/GPa  cycles
   1   -192.162    230.486        0.0601         0.963      11
   2  -192.1733    235.125        0.0742        -0.425      11
   3  -192.1794    234.005        0.0255        -0.065      10

VASP's OSZICAR for Y2TiH10, on the final 5×4×3 k-mesh:
       N       E                     dE             d eps       ncg     rms          rms(c)
DAV:   1    -0.192307817327E+03   -0.19231E+03   -0.25858E+00  7596   0.121E+01    0.232E+00
DAV:   2    -0.192238867822E+03    0.68950E-01   -0.58079E-01  8176   0.846E+00    0.170E+00
DAV:   3    -0.192191527979E+03    0.47340E-01   -0.13208E-01  8088   0.399E+00    0.593E-01
DAV:   4    -0.192188426961E+03    0.31010E-02   -0.31887E-02  7640   0.828E-01    0.623E-01
DAV:   5    -0.192188648476E+03   -0.22152E-03   -0.29618E-03  8024   0.321E-01    0.628E-01
DAV:   6    -0.192188714961E+03   -0.66485E-04   -0.29407E-04  8232   0.149E-01    0.905E-01
DAV:   7    -0.192188859966E+03   -0.14500E-03   -0.83173E-04  7024   0.166E-01    0.514E-01
DAV:   8    -0.192188806420E+03    0.53546E-04   -0.14770E-04  7800   0.129E-01    0.304E-01
DAV:   9    -0.192188791059E+03    0.15361E-04   -0.32393E-05  6360   0.298E-02    0.207E-01
DAV:  10    -0.192188776409E+03    0.14650E-04   -0.56257E-06  3552   0.303E-02    0.131E-01
DAV:  11    -0.192188773563E+03    0.28468E-05   -0.50213E-05  7176   0.351E-02
   1 F= -.19218877E+03 E0= -.19218877E+03  d E =-.280667E-29

YTiH5, as DFT relaxed it:
Pbcm; a 11.785, b 6.346, c 6.475, α 90.0, β 90.0, γ 90.0
Y 4d 0.761 0.055 0.750
Y 4d 0.071 0.072 0.750
Ti 4c 0.504 0.250 0.500
Ti 4d 0.343 0.018 0.750
H 4d 0.233 0.222 0.750
H 8e 0.078 0.092 0.407
H 4d 0.915 0.234 0.750
H 4d 0.582 0.763 0.750
H 4d 0.402 0.748 0.250
H 8e 0.595 0.995 0.508
H 8e 0.224 0.908 0.592
Y has 9 or 11 H at 2.10–2.47 Å; Ti has 7 or 8 H at 1.79–1.97 Å; Ti–Ti contacts of 2.90–2.97 Å.

The relaxation of YTiH5 on the coarser k-mesh, printed by the script:
step   energy/eV  volume/Å³  force/(eV/Å)  pressure/GPa  cycles
   1  -450.02673    479.243        0.1123         0.813       9
   2  -450.07452    485.118        0.0203        -0.019      12
   3  -450.10996    485.118        0.1595        -0.024      10
   4  -450.12236    484.258        0.0089         0.031      11

VASP's OSZICAR for YTiH5, on the final 5×5×3 k-mesh:
       N       E                     dE             d eps       ncg     rms          rms(c)
DAV:   1    -0.450181707120E+03   -0.45018E+03   -0.58499E+00  9435   0.108E+01    0.234E+00
DAV:   2    -0.450171298854E+03    0.10408E-01   -0.54403E-01 11490   0.523E+00    0.162E+00
DAV:   3    -0.450165184768E+03    0.61141E-02   -0.23015E-01 11400   0.337E+00    0.155E+00
DAV:   4    -0.450136098118E+03    0.29087E-01   -0.99698E-02 11865   0.161E+00    0.871E-01
DAV:   5    -0.450137307206E+03   -0.12091E-02   -0.15351E-02 11670   0.535E-01    0.831E-01
DAV:   6    -0.450138015638E+03   -0.70843E-03   -0.13422E-03 11445   0.235E-01    0.416E-01
DAV:   7    -0.450138152278E+03   -0.13664E-03   -0.12891E-03 11130   0.121E-01    0.222E-01
DAV:   8    -0.450138116293E+03    0.35985E-04   -0.19348E-04 10215   0.778E-02    0.580E-02
DAV:   9    -0.450138118271E+03   -0.19776E-05   -0.11299E-05  6540   0.374E-02
   1 F= -.45013812E+03 E0= -.45012236E+03  d E =-.315163E-01

TiH3, as DFT relaxed it:
P63/m; a 4.795, b 4.795, c 2.853, α 90.0, β 90.0, γ 120.0
Ti 2c 0.667 0.333 0.750
H 6h 0.607 0.912 0.750
Ti has 9 H at 1.89–1.90 Å; Ti–Ti contacts of 2.85 Å.

The relaxation of TiH3 on the coarser k-mesh, printed by the script:
step  energy/eV  volume/Å³  force/(eV/Å)  pressure/GPa  cycles
   1  -53.27534     56.173         0.057         0.219       7
   2  -53.27937     56.786        0.0031        -0.141       8

VASP's OSZICAR for TiH3, on the final 12×8×8 k-mesh:
       N       E                     dE             d eps       ncg     rms          rms(c)
DAV:   1    -0.532772479418E+02   -0.53277E+02   -0.59145E-01  7600   0.730E+00    0.540E-01
DAV:   2    -0.532736226735E+02    0.36253E-02   -0.17619E-02  8084   0.325E+00    0.255E-01
DAV:   3    -0.532747071935E+02   -0.10845E-02   -0.21585E-03  8720   0.433E-01    0.162E-01
DAV:   4    -0.532751951895E+02   -0.48800E-03   -0.79446E-04  7808   0.398E-01    0.418E-02
DAV:   5    -0.532751645569E+02    0.30633E-04   -0.85383E-05  7688   0.229E-01    0.108E-02
DAV:   6    -0.532751688406E+02   -0.42837E-05   -0.17677E-05  6936   0.605E-02    0.468E-03
DAV:   7    -0.532751678601E+02    0.98045E-06   -0.77489E-07  3360   0.322E-02
   1 F= -.53275168E+02 E0= -.53268600E+02  d E =-.131366E-01

YH3Pb, as DFT relaxed it:
P31m; a 6.213, b 6.213, c 13.238, α 90.0, β 90.0, γ 120.0
Y 3c 0.330 0.330 0.075
Y 3c 0.000 0.328 0.829
H 2b 0.667 0.333 0.050
H 2b 0.667 0.333 0.802
H 3c 0.000 0.301 0.995
H 3c 0.357 0.357 0.909
H 3c 0.291 0.291 0.746
H 3c 0.000 0.357 0.157
H 1a 0.000 0.000 0.114
H 1a 0.000 0.000 0.867
Pb 3c 0.325 0.325 0.358
Pb 3c 0.000 0.342 0.550
Y has 9 or 10 H at 2.10–2.53 Å.

The relaxation of YH3Pb on the coarser k-mesh, printed by the script:
step   energy/eV  volume/Å³  force/(eV/Å)  pressure/GPa  cycles
   1  -529.73484    432.221        0.2029          1.23       8
   2  -529.76713    440.918        0.1449         0.386      10
   3  -529.77573    442.492        0.0295        -0.001      11

VASP's OSZICAR for YH3Pb, on the final 6×6×3 k-mesh:
       N       E                     dE             d eps       ncg     rms          rms(c)
DAV:   1    -0.529955105164E+03   -0.52996E+03   -0.34308E+00  5448   0.122E+01    0.143E+00
DAV:   2    -0.529975250578E+03   -0.20145E-01   -0.40579E-01  7064   0.555E+00    0.112E+00
DAV:   3    -0.529968373137E+03    0.68774E-02   -0.36788E-02  7160   0.112E+00    0.103E+00
DAV:   4    -0.529965934085E+03    0.24391E-02   -0.56340E-03  7480   0.360E-01    0.868E-01
DAV:   5    -0.529965168536E+03    0.76555E-03   -0.37940E-03  6752   0.265E-01    0.121E-01
DAV:   6    -0.529965045427E+03    0.12311E-03   -0.17409E-03  6872   0.184E-01    0.578E-02
DAV:   7    -0.529965063253E+03   -0.17826E-04   -0.14552E-04  7040   0.119E-01    0.266E-02
DAV:   8    -0.529965064817E+03   -0.15644E-05   -0.69721E-06  3376   0.347E-02
   1 F= -.52996506E+03 E0= -.52994931E+03  d E =-.315008E-01

Y2Ti3H12Pb3, as DFT relaxed it:
P1; a 6.170, b 6.340, c 7.270, α 79.8, β 66.0, γ 62.4
Y 0.910 0.681 0.516
Y 0.111 0.054 0.762
Ti 0.507 0.515 0.961
Ti 0.019 0.533 0.973
Ti 0.564 0.988 0.931
H 0.369 0.322 0.905
H 0.858 0.862 0.992
H 0.699 0.195 0.924
H 0.855 0.955 0.695
H 0.137 0.424 0.714
H 0.327 0.866 0.977
H 0.746 0.673 0.860
H 0.524 0.982 0.695
H 0.737 0.437 0.692
H 0.850 0.355 0.981
H 0.144 0.612 0.140
H 0.270 0.651 0.819
Pb 0.006 0.164 0.289
Pb 0.500 0.686 0.335
Pb 0.471 0.195 0.330
Y has 6 or 8 H at 2.12–2.52 Å; Ti has 7 or 8 H at 1.82–1.99 Å; Pb has 0 to 6 H at 2.65–3.13 Å; Ti–Ti contacts of 2.92–3.03 Å.

The relaxation of Y2Ti3H12Pb3 on the coarser k-mesh, printed by the script:
step   energy/eV  volume/Å³  force/(eV/Å)  pressure/GPa  cycles
   1  -300.28706    225.155        0.1408         1.488      12
   2  -300.31231    229.685        0.1383         0.014      13
   3  -300.32654    230.202         0.051        -0.098      12
   4  -300.32527    229.816        0.0997         0.126      12
   5  -300.32819    230.154        0.0141        -0.019      12

VASP's OSZICAR for Y2Ti3H12Pb3, on the final 7×6×5 k-mesh:
       N       E                     dE             d eps       ncg     rms          rms(c)
DAV:   1    -0.300916381117E+03   -0.30092E+03   -0.39894E+00 28312   0.187E+01    0.538E+00
DAV:   2    -0.302094849805E+03   -0.11785E+01   -0.10562E+01 29088   0.274E+01    0.950E+00
DAV:   3    -0.300404019148E+03    0.16908E+01   -0.49493E+00 29976   0.180E+01    0.258E+00
DAV:   4    -0.300391257273E+03    0.12762E-01   -0.36964E-01 30776   0.375E+00    0.122E+00
DAV:   5    -0.300379116614E+03    0.12141E-01   -0.78977E-02 32432   0.207E+00    0.666E-01
DAV:   6    -0.300376691162E+03    0.24255E-02   -0.59920E-02 31944   0.204E+00    0.409E-01
DAV:   7    -0.300374939851E+03    0.17513E-02   -0.13393E-02 29336   0.104E+00    0.206E-01
DAV:   8    -0.300375755933E+03   -0.81608E-03   -0.26909E-03 32196   0.416E-01    0.188E-01
DAV:   9    -0.300375293833E+03    0.46210E-03   -0.14500E-03 30288   0.395E-01    0.206E-02
DAV:  10    -0.300375342476E+03   -0.48643E-04   -0.31740E-04 30604   0.107E-01    0.236E-02
DAV:  11    -0.300375336590E+03    0.58862E-05   -0.16648E-05 19456   0.518E-02
   1 F= -.30037534E+03 E0= -.30036578E+03  d E =-.191040E-01

TiH2, as DFT relaxed it:
I4/mmm; a 3.187, b 3.187, c 4.167, α 90.0, β 90.0, γ 90.0
Ti 2a 0.000 0.000 0.000
H 4d 0.500 0.000 0.250
Ti has 8 H at 1.90 Å.

The relaxation of TiH2 on the coarser k-mesh, printed by the script:
step  energy/eV  volume/Å³  force/(eV/Å)  pressure/GPa  cycles
   1  -23.42497      21.57             0        -2.792       7
   2  -23.42082     20.906             0         1.291       8
   3  -23.42722     21.002             0         1.273       8
   4  -23.42872     21.159             0        -0.026       8

VASP's OSZICAR for TiH2, on the final 13×13×15 k-mesh:
       N       E                     dE             d eps       ncg     rms          rms(c)
DAV:   1    -0.234324382604E+02   -0.23432E+02   -0.23326E-01 41348   0.600E+00    0.445E-01
DAV:   2    -0.234315134297E+02    0.92483E-03   -0.40146E-03 43944   0.145E+00    0.192E-01
DAV:   3    -0.234318107659E+02   -0.29734E-03   -0.46030E-04 42288   0.194E-01    0.101E-01
DAV:   4    -0.234320189785E+02   -0.20821E-03   -0.21056E-04 42688   0.139E-01    0.143E-02
DAV:   5    -0.234320236631E+02   -0.46846E-05   -0.79517E-06 43096   0.446E-02    0.567E-03
DAV:   6    -0.234320244736E+02   -0.81057E-06   -0.42416E-07 24936   0.128E-02
   1 F= -.23432024E+02 E0= -.23429687E+02  d E =-.467545E-02

Further known sources of error: the mesh of k-points or wave vectors.
